# Phonons of S721 in DFT: Mg5V4SeS12

Calculated with VASP (r²SCAN+rVV10) and phonopy.

## The displacements

| Run | Atom | Displacement (Å) | Energy above the undisplaced cell (meV) | Restoring force over displacement (eV/Å²) | Electronic steps |
| --- | --- | --- | --- | --- | --- |
| 1 | Mg 1 | −0.0095 0.0176 0.0000 | 0.92 | 4.892 | 29 |
| 2 | Mg 1 | −0.0036 −0.0054 −0.0189 | 1.59 | 8.591 | 33 |
| 3 | Mg 1 | −0.0170 −0.0105 0.0000 | 1.03 | 4.787 | 29 |
| 4 | Mg 3 | −0.0095 0.0176 0.0000 | 0.76 | 4.320 | 29 |
| 5 | Mg 3 | −0.0036 −0.0054 −0.0189 | 1.11 | 6.256 | 32 |
| 6 | Mg 3 | −0.0170 −0.0105 0.0000 | 0.94 | 4.563 | 32 |
| 7 | Mg 5 | −0.0095 0.0176 0.0000 | 1.20 | 6.001 | 33 |
| 8 | Mg 5 | −0.0036 −0.0054 −0.0189 | 0.69 | 3.150 | 33 |
| 9 | Mg 5 | −0.0170 −0.0105 0.0000 | 1.10 | 5.541 | 29 |
| 10 | Mg 7 | −0.0095 0.0176 0.0000 | 0.95 | 4.922 | 32 |
| 11 | Mg 7 | −0.0036 −0.0054 −0.0189 | 0.94 | 4.382 | 31 |
| 12 | Mg 7 | −0.0170 −0.0105 0.0000 | 0.67 | 3.681 | 29 |
| 13 | Mg 9 | −0.0095 0.0176 0.0000 | 0.95 | 5.376 | 33 |
| 14 | Mg 9 | −0.0036 −0.0054 −0.0189 | 1.03 | 3.932 | 29 |
| 15 | Mg 9 | −0.0170 −0.0105 0.0000 | 1.13 | 5.454 | 33 |
| 16 | S 11 | −0.0095 0.0176 0.0000 | 0.99 | 5.378 | 29 |
| 17 | S 11 | −0.0036 −0.0054 −0.0189 | 1.45 | 7.276 | 34 |
| 18 | S 11 | −0.0170 −0.0105 0.0000 | 1.18 | 5.740 | 30 |
| 19 | S 13 | −0.0095 0.0176 0.0000 | 1.11 | 6.175 | 33 |
| 20 | S 13 | −0.0036 −0.0054 −0.0189 | 1.59 | 6.844 | 30 |
| 21 | S 13 | −0.0170 −0.0105 0.0000 | 2.27 | 9.667 | 29 |
| 22 | S 15 | −0.0095 0.0176 0.0000 | 2.00 | 9.263 | 29 |
| 23 | S 15 | −0.0036 −0.0054 −0.0189 | 1.69 | 9.509 | 33 |
| 24 | S 15 | −0.0170 −0.0105 0.0000 | 1.40 | 7.418 | 29 |
| 25 | S 17 | −0.0095 0.0176 0.0000 | 1.68 | 8.309 | 33 |
| 26 | S 17 | −0.0036 −0.0054 −0.0189 | 1.15 | 6.554 | 29 |
| 27 | S 17 | −0.0170 −0.0105 0.0000 | 1.93 | 9.795 | 30 |
| 28 | S 19 | −0.0095 0.0176 0.0000 | 2.21 | 9.641 | 33 |
| 29 | S 19 | −0.0036 −0.0054 −0.0189 | 1.48 | 6.857 | 29 |
| 30 | S 19 | −0.0170 −0.0105 0.0000 | 1.35 | 6.634 | 33 |
| 31 | S 21 | −0.0095 0.0176 0.0000 | 1.55 | 8.464 | 32 |
| 32 | S 21 | −0.0036 −0.0054 −0.0189 | 1.30 | 6.590 | 33 |
| 33 | S 21 | −0.0170 −0.0105 0.0000 | 1.34 | 6.167 | 33 |
| 34 | S 23 | −0.0095 0.0176 0.0000 | 1.63 | 8.725 | 33 |
| 35 | S 23 | −0.0036 −0.0054 −0.0189 | 1.96 | 9.897 | 33 |
| 36 | S 23 | −0.0170 −0.0105 0.0000 | 1.01 | 6.268 | 33 |
| 37 | S 25 | −0.0095 0.0176 0.0000 | 2.13 | 8.834 | 33 |
| 38 | S 25 | −0.0036 −0.0054 −0.0189 | 0.88 | 6.548 | 33 |
| 39 | S 25 | −0.0170 −0.0105 0.0000 | 1.34 | 8.008 | 29 |
| 40 | S 27 | −0.0095 0.0176 0.0000 | 2.28 | 8.382 | 29 |
| 41 | S 27 | −0.0036 −0.0054 −0.0189 | 1.76 | 8.897 | 33 |
| 42 | S 27 | −0.0170 −0.0105 0.0000 | 1.34 | 7.555 | 33 |
| 43 | S 29 | −0.0095 0.0176 0.0000 | 1.36 | 6.373 | 29 |
| 44 | S 29 | −0.0036 −0.0054 −0.0189 | 1.19 | 7.679 | 33 |
| 45 | S 29 | −0.0170 −0.0105 0.0000 | 1.51 | 6.847 | 29 |
| 46 | S 31 | −0.0095 0.0176 0.0000 | 1.65 | 7.966 | 33 |
| 47 | S 31 | −0.0036 −0.0054 −0.0189 | 1.11 | 6.340 | 29 |
| 48 | S 31 | −0.0170 −0.0105 0.0000 | 1.90 | 9.829 | 29 |
| 49 | S 33 | −0.0095 0.0176 0.0000 | 1.27 | 6.497 | 34 |
| 50 | S 33 | −0.0036 −0.0054 −0.0189 | 1.80 | 8.422 | 30 |
| 51 | S 33 | −0.0170 −0.0105 0.0000 | 1.01 | 7.464 | 33 |
| 52 | V 35 | −0.0095 0.0176 0.0000 | 1.12 | 7.843 | 33 |
| 53 | V 35 | −0.0036 −0.0054 −0.0189 | 1.82 | 9.516 | 32 |
| 54 | V 35 | −0.0170 −0.0105 0.0000 | 1.11 | 7.096 | 33 |
| 55 | V 37 | −0.0095 0.0176 0.0000 | 2.17 | 10.656 | 29 |
| 56 | V 37 | −0.0036 −0.0054 −0.0189 | 2.31 | 11.251 | 29 |
| 57 | V 37 | −0.0170 −0.0105 0.0000 | 1.92 | 9.247 | 29 |
| 58 | V 39 | −0.0095 0.0176 0.0000 | 1.65 | 8.695 | 30 |
| 59 | V 39 | −0.0036 −0.0054 −0.0189 | 1.63 | 8.699 | 34 |
| 60 | V 39 | −0.0170 −0.0105 0.0000 | 2.12 | 7.361 | 33 |
| 61 | V 41 | −0.0095 0.0176 0.0000 | 1.88 | 9.539 | 35 |
| 62 | V 41 | −0.0036 −0.0054 −0.0189 | 3.10 | 8.934 | 29 |
| 63 | V 41 | −0.0170 −0.0105 0.0000 | 2.27 | 10.021 | 33 |
| 64 | Se 43 | −0.0095 0.0176 0.0000 | 1.39 | 8.706 | 29 |
| 65 | Se 43 | −0.0036 −0.0054 −0.0189 | 0.19 | 3.378 | 33 |
| 66 | Se 43 | −0.0170 −0.0105 0.0000 | 1.97 | 9.897 | 32 |
| 67 | Mg 1 | 0.0095 −0.0176 −0.0000 | 1.03 | 4.892 | 33 |
| 68 | Mg 1 | 0.0036 0.0054 0.0189 | 1.80 | 8.481 | 29 |
| 69 | Mg 1 | 0.0170 0.0105 −0.0000 | 0.85 | 4.644 | 32 |
| 70 | Mg 3 | 0.0095 −0.0176 −0.0000 | 0.98 | 4.317 | 29 |
| 71 | Mg 3 | 0.0036 0.0054 0.0189 | 1.37 | 6.197 | 29 |
| 72 | Mg 3 | 0.0170 0.0105 −0.0000 | 0.86 | 4.471 | 29 |
| 73 | Mg 5 | 0.0095 −0.0176 −0.0000 | 1.19 | 6.022 | 29 |
| 74 | Mg 5 | 0.0036 0.0054 0.0189 | 0.54 | 3.124 | 33 |
| 75 | Mg 5 | 0.0170 0.0105 −0.0000 | 1.16 | 5.713 | 29 |
| 76 | Mg 7 | 0.0095 −0.0176 −0.0000 | 1.01 | 4.870 | 29 |
| 77 | Mg 7 | 0.0036 0.0054 0.0189 | 0.79 | 4.336 | 33 |
| 78 | Mg 7 | 0.0170 0.0105 −0.0000 | 0.79 | 3.631 | 33 |
| 79 | Mg 9 | 0.0095 −0.0176 −0.0000 | 1.20 | 5.411 | 29 |
| 80 | Mg 9 | 0.0036 0.0054 0.0189 | 0.54 | 3.938 | 32 |
| 81 | Mg 9 | 0.0170 0.0105 −0.0000 | 1.06 | 5.587 | 33 |
| 82 | S 11 | 0.0095 −0.0176 −0.0000 | 1.15 | 5.388 | 33 |
| 83 | S 11 | 0.0036 0.0054 0.0189 | 1.44 | 7.291 | 29 |
| 84 | S 11 | 0.0170 0.0105 −0.0000 | 1.10 | 5.676 | 33 |
| 85 | S 13 | 0.0095 −0.0176 −0.0000 | 1.36 | 6.285 | 29 |
| 86 | S 13 | 0.0036 0.0054 0.0189 | 1.08 | 6.605 | 33 |
| 87 | S 13 | 0.0170 0.0105 −0.0000 | 1.74 | 10.427 | 33 |
| 88 | S 15 | 0.0095 −0.0176 −0.0000 | 1.67 | 9.285 | 34 |
| 89 | S 15 | 0.0036 0.0054 0.0189 | 2.07 | 9.368 | 29 |
| 90 | S 15 | 0.0170 0.0105 −0.0000 | 1.54 | 7.219 | 33 |
| 91 | S 17 | 0.0095 −0.0176 −0.0000 | 1.63 | 8.302 | 29 |
| 92 | S 17 | 0.0036 0.0054 0.0189 | 1.50 | 6.697 | 33 |
| 93 | S 17 | 0.0170 0.0105 −0.0000 | 1.98 | 9.791 | 33 |
| 94 | S 19 | 0.0095 −0.0176 −0.0000 | 1.53 | 9.136 | 29 |
| 95 | S 19 | 0.0036 0.0054 0.0189 | 1.21 | 6.659 | 33 |
| 96 | S 19 | 0.0170 0.0105 −0.0000 | 1.28 | 6.702 | 34 |
| 97 | S 21 | 0.0095 −0.0176 −0.0000 | 1.77 | 8.127 | 29 |
| 98 | S 21 | 0.0036 0.0054 0.0189 | 1.34 | 6.655 | 29 |
| 99 | S 21 | 0.0170 0.0105 −0.0000 | 1.11 | 6.236 | 33 |
| 100 | S 23 | 0.0095 −0.0176 −0.0000 | 1.85 | 8.667 | 29 |
| 101 | S 23 | 0.0036 0.0054 0.0189 | 2.01 | 9.971 | 29 |
| 102 | S 23 | 0.0170 0.0105 −0.0000 | 1.52 | 6.450 | 33 |
| 103 | S 25 | 0.0095 −0.0176 −0.0000 | 1.44 | 9.143 | 29 |
| 104 | S 25 | 0.0036 0.0054 0.0189 | 1.70 | 6.426 | 29 |
| 105 | S 25 | 0.0170 0.0105 −0.0000 | 1.81 | 7.836 | 33 |
| 106 | S 27 | 0.0095 −0.0176 −0.0000 | 1.04 | 8.307 | 33 |
| 107 | S 27 | 0.0036 0.0054 0.0189 | 1.78 | 8.842 | 29 |
| 108 | S 27 | 0.0170 0.0105 −0.0000 | 1.64 | 7.389 | 32 |
| 109 | S 29 | 0.0095 −0.0176 −0.0000 | 1.15 | 6.219 | 32 |
| 110 | S 29 | 0.0036 0.0054 0.0189 | 1.89 | 7.746 | 29 |
| 111 | S 29 | 0.0170 0.0105 −0.0000 | 1.27 | 7.056 | 33 |
| 112 | S 31 | 0.0095 −0.0176 −0.0000 | 1.50 | 7.845 | 29 |
| 113 | S 31 | 0.0036 0.0054 0.0189 | 1.47 | 6.535 | 32 |
| 114 | S 31 | 0.0170 0.0105 −0.0000 | 2.02 | 9.754 | 32 |
| 115 | S 33 | 0.0095 −0.0176 −0.0000 | 1.29 | 6.462 | 29 |
| 116 | S 33 | 0.0036 0.0054 0.0189 | 1.60 | 8.675 | 33 |
| 117 | S 33 | 0.0170 0.0105 −0.0000 | 2.01 | 7.658 | 29 |
| 118 | V 35 | 0.0095 −0.0176 −0.0000 | 2.05 | 7.883 | 29 |
| 119 | V 35 | 0.0036 0.0054 0.0189 | 1.97 | 9.468 | 33 |
| 120 | V 35 | 0.0170 0.0105 −0.0000 | 1.88 | 7.236 | 32 |
| 121 | V 37 | 0.0095 −0.0176 −0.0000 | 2.05 | 10.505 | 33 |
| 122 | V 37 | 0.0036 0.0054 0.0189 | 2.12 | 10.972 | 33 |
| 123 | V 37 | 0.0170 0.0105 −0.0000 | 1.74 | 9.124 | 34 |
| 124 | V 39 | 0.0095 −0.0176 −0.0000 | 1.85 | 8.707 | 33 |
| 125 | V 39 | 0.0036 0.0054 0.0189 | 1.86 | 8.495 | 29 |
| 126 | V 39 | 0.0170 0.0105 −0.0000 | 0.87 | 7.415 | 29 |
| 127 | V 41 | 0.0095 −0.0176 −0.0000 | 1.96 | 9.741 | 29 |
| 128 | V 41 | 0.0036 0.0054 0.0189 | 0.52 | 9.085 | 34 |
| 129 | V 41 | 0.0170 0.0105 −0.0000 | 1.76 | 10.201 | 29 |
| 130 | Se 43 | 0.0095 −0.0176 −0.0000 | 2.23 | 9.401 | 32 |
| 131 | Se 43 | 0.0036 0.0054 0.0189 | 1.15 | 3.403 | 30 |
| 132 | Se 43 | 0.0170 0.0105 −0.0000 | 1.84 | 9.180 | 29 |

## The run that the report quotes

```
DAV:  23    -0.437547909693E+03   -0.13800E-03   -0.25336E-04 27368   0.128E-01    0.854E-02
DAV:  24    -0.437548013806E+03   -0.10411E-03   -0.28443E-04 26368   0.115E-01    0.484E-02
DAV:  25    -0.437548050368E+03   -0.36561E-04   -0.11392E-04 26760   0.693E-02    0.348E-02
DAV:  26    -0.437548072687E+03   -0.22319E-04   -0.40114E-05 21728   0.462E-02    0.233E-02
DAV:  27    -0.437548084810E+03   -0.12123E-04   -0.24090E-05 18912   0.318E-02    0.157E-02
DAV:  28    -0.437548088911E+03   -0.41005E-05   -0.17724E-05 17328   0.257E-02    0.118E-02
DAV:  29    -0.437548089147E+03   -0.23593E-06   -0.61039E-06 12736   0.196E-02
   1 F= -.43754809E+03 E0= -.43753142E+03  d E =-.333318E-01  mag=    15.9994
```

```
  FREE ENERGIE OF THE ION-ELECTRON SYSTEM (eV)
  ---------------------------------------------------
  free  energy   TOTEN  =      -437.54808915 eV

  energy  without entropy=     -437.51475736  energy(sigma->0) =     -437.53142325
 POSITION                                       TOTAL-FORCE (eV/Angst)
 -----------------------------------------------------------------------------------
     -7.04127      0.97569     -0.04952        -0.002200      0.006983     -0.012296
    -10.52286     -5.48136     -0.05213         0.002491      0.007600     -0.005877
    -10.54218      0.71556     -0.18800         0.002939      0.009758     -0.012326
     -3.54437      0.69862     -0.20028         0.000369      0.007555     -0.007817
     -8.81407     -4.12728     -6.63745        -0.004888     -0.007306     -0.009434
     -5.33247      2.32978     -6.63485         0.001416     -0.001334     -0.000664
     -7.03290      3.34138     -3.28250        -0.007613     -0.000835      0.007680
    -10.51449     -3.11568     -3.28510        -0.010411     -0.001124      0.010186
     -5.25438     -3.98461     -6.49539         0.003208      0.009143      0.002353
    -12.25219     -3.96767     -6.48311        -0.002303      0.006285      0.008205
     -7.02452      1.32108     -4.90621        -0.002932     -0.000933     -0.007258
    -10.50611     -5.13598     -4.90881         0.005804      0.005835     -0.001020
     -8.74763     -4.43112     -1.85741         0.004392      0.010255      0.008544
     -5.26603      2.02593     -1.85481         0.007096      0.010288      0.008326
     -8.76605      0.25968     -7.60497         0.002822     -0.003506     -0.010631
    -12.24764     -6.19737     -7.60757         0.002080     -0.004060     -0.010703
     -3.51588     -2.76984     -7.78720        -0.000409     -0.002997     -0.008156
    -10.51368     -2.75290     -7.77492         0.001401     -0.003733     -0.001298
     -8.79561      1.99706     -1.88549         0.002118     -0.049345     -0.042981
     -1.79780      1.98012     -1.89777         0.008351     -0.009949      0.008192
     -1.77915     -1.84091     -4.88732         0.001898      0.003023     -0.004136
     -8.77696     -1.82397     -4.87504         0.010515     -0.034543     -0.028498
     -3.55019     -0.94894     -2.09710        -0.007972      0.003100      0.001031
    -10.54800     -0.93200     -2.08482        -0.003464      0.009027     -0.036812
    -10.56685      1.30607     -4.88804        -0.030882     -0.001797     -0.049813
     -3.56904      1.28913     -4.90032        -0.005387     -0.018036     -0.013599
     -8.73762     -6.36436     -7.68276         0.008791     -0.020448      0.006282
     -5.25602      0.09270     -7.68015         0.005908     -0.025071      0.004723
     -5.26368     -1.83601     -4.87649         0.002430     -0.003514     -0.013419
    -12.26149     -1.81907     -4.86421         0.005782     -0.004612     -0.016408
     -7.04431     -2.83063     -7.79925        -0.003342     -0.006668     -0.002036
    -14.04211     -2.81369     -7.78697        -0.000490     -0.005598     -0.007652
    -10.55758     -6.75201     -2.18131        -0.015534     -0.010904      0.007543
     -7.07598     -0.29495     -2.17870        -0.046073     -0.000231     -0.031494
    -10.49522     -7.28890     -6.33976        -0.031331      0.003084      0.000063
     -7.01363     -0.83184     -6.33716        -0.018882      0.008819     -0.013484
     -8.97062      0.17813     -3.58445         0.064384      0.055739      0.213900
     -1.96921      0.16656     -3.57780         0.003433     -0.005443      0.007469
    -10.50299     -0.77574     -6.24009         0.018806      0.025957     -0.017113
     -3.50518     -0.79268     -6.25237         0.019118      0.024669      0.006297
    -12.14295      0.19715     -3.46863         0.010071     -0.013152      0.072596
     -5.14514      0.18021     -3.48091         0.007431     -0.003453      0.049148
     -6.99990     -2.96945     -1.93912        -0.002951      0.018275     -0.027032
     -3.51830      3.48761     -1.93652        -0.005990      0.013196     -0.030580
 -----------------------------------------------------------------------------------
    total drift:                               -0.001153     -0.000277     -0.002026
```

## Frequencies at the wave vectors that the supercell holds, in THz

(0.500, 0.500, 0.000): 1.83 1.95 2.28 2.41 2.63 2.75 2.93 3.23 3.46 3.64 3.73 3.78 3.95 4.08 4.32 4.40 4.51 4.74 4.85 5.02 5.06 5.25 5.52 5.88 6.02 6.10 6.18 6.47 6.67 6.72 6.80 6.90 6.97 7.12 7.22 7.24 7.34 7.49 7.55 7.63 7.77 7.79 8.08 8.13 8.15 8.30 8.43 8.46 8.60 8.83 9.03 9.13 9.28 9.47 9.57 9.65 9.67 9.94 10.05 10.18 10.22 10.54 10.60 10.66 10.98 11.71
